# Powder patterns and thermal motion: Mn3VSb3O13, polymorph F1

DFT here is VASP in r²SCAN+rVV10.

The nominal charges in Mn3VSb3O13 are Mn +2, V +5, Sb +5 and O -2.

Conventional cell of polymorph F1 at 300 K, from DFT's static cell and the learned potential's expansion by zero-point and thermal motion together
Polymorph F1's values are those of ordering F1-1 (P-1, 40 atoms) alone. It stands for 98% of the weight at 300 K, which is its own and that of any other orderings that weren't calculated and are assigned to it. It is periodic, so disorder among the sites isn't included.
| Space group | a (Å) | b | c | α (°) | β | γ |
| --- | --- | --- | --- | --- | --- | --- |
| P-1 | 5.301 | 9.619 | 9.766 | 108.2 | 93.4 | 96.6 |

Its highest X-ray peaks from 2θ = 3.1° to 70°, simulated for a wavelength of 1.5406 Å and lines 0.12° wide, each given by the reflection that adds the most at its top, and how far the learned potential's own cell would shift that
| h k l | d (Å) | 2θ (°) | Peak's height (highest = 100) | Shift in 2θ (°) |
| --- | --- | --- | --- | --- |
| 0 2 −2 | 3.921 | 22.66 | 100 | −0.20 |
| 0 1 2 | 3.664 | 24.27 | 69 | 0.02 |
| 1 2 −2 | 3.086 | 28.91 | 83 | −0.02 |
| 1 1 2 | 2.827 | 31.62 | 72 | 0.11 |
| 1 −3 2 | 2.695 | 33.22 | 64 | −0.14 |
| 2 −1 0 | 2.616 | 34.25 | 50 | 0.25 |

Mean square displacements in F1 at 300 K, in the learned potential (Å²)
| O | V | Mn | Sb |
| --- | --- | --- | --- |
| 0.0061 | 0.0043 | 0.0059 | 0.0034 |

Limits and warnings
Texture, absorption, anomalous scattering and diffuse scattering are left out.
Each ordering is periodic, so lines that come only from its order would be weaker, broader or absent in a disordered sample.
The neutron pattern is the nuclei's alone, with no magnetic lines.
No separate long-range electric term is added to the phonons, so the splitting of longitudinal from transverse optical modes is missing at Γ and rough near it.
Fluorescence from Mn would raise the background at this wavelength (copper Kα₁).
